# Thermodynamic integration for S1: Ag4B2OF8

Its self-consistent runs, the preliminary ones and those for corrections included. Energies and band edges depend on the cutoff and k-points, and different programs and functionals share no zero
| Program | Functional | Cutoff (eV) | Cell | Å³/atom | k-points | Energy (eV) | Pressure (GPa) | Largest force (eV/Å) |
| --- | --- | --- | --- | --- | --- | --- | --- | --- |
| VASP | r2scan+rvv10 | 600 | Ag8B4O2F16 | 12.486 | 12 | −297.04922 | −0.019 | 0.0236 |
| VASP | r2scan+rvv10 | 600 | Ag16B8O4F32 | 15.211 | 5 | −580.10793 | −0.852 | 5.4159 |
| VASP | r2scan+rvv10 | 600 | Ag16B8O4F32 | 16.708 | 5 | −573.88684 | −0.888 | 6.6409 |
| VASP | r2scan+rvv10 | 600 | Ag16B8O4F32 | 16.222 | 5 | −574.96135 | −1.900 | 5.4393 |
| VASP | r2scan+rvv10 | 600 | Ag16B8O4F32 | 12.869 | 6 | −591.29194 | −0.590 | 2.8933 |
| VASP | r2scan+rvv10 | 600 | Ag16B8O4F32 | 17.963 | 5 | −571.93402 | −1.487 | 4.0111 |
| VASP | r2scan+rvv10 | 600 | Ag16B8O4F32 | 26.135 | 5 | −563.48146 | −0.708 | 7.3862 |
| VASP | r2scan+rvv10 | 600 | Ag16B8O4F32 | 14.980 | 5 | −581.03346 | −1.424 | 4.4491 |
| VASP | r2scan+rvv10 | 600 | Ag16B8O4F32 | 14.286 | 6 | −585.89079 | −1.669 | 4.8327 |
| VASP | r2scan+rvv10 | 600 | Ag16B8O4F32 | 20.139 | 5 | −572.66874 | −1.294 | 6.0332 |
| VASP | r2scan+rvv10 | 600 | Ag16B8O4F32 | 14.498 | 5 | −585.39105 | −2.291 | 3.4070 |
| VASP | r2scan+rvv10 | 600 | Ag16B8O4F32 | 12.993 | 5 | −590.43875 | −0.069 | 2.8965 |
| VASP | r2scan+rvv10 | 600 | Ag16B8O4F32 | 13.554 | 6 | −587.15648 | −0.466 | 5.2613 |
| VASP | r2scan+rvv10 | 600 | Ag16B8O4F32 | 19.011 | 5 | −572.05125 | −2.029 | 5.7623 |
